# Searches of neighbouring compositions: GdTc4Pt12

DFT here is VASP in r²SCAN+rVV10. “The potential” is a learned interatomic potential.

TcPt4, as DFT relaxed it:
C2/m; a 14.116, b 3.860, c 11.177, α 90.0, β 101.8, γ 90.0
Tc 4i 0.895 0.500 0.341
Tc 4i 0.806 0.000 0.208
Pt 4i 0.900 0.500 0.108
Pt 4i 0.704 0.500 0.299
Pt 4i 0.598 0.000 0.405
Pt 4i 0.696 0.500 0.555
Pt 4i 0.605 0.000 0.148
Pt 4i 0.999 0.000 0.255
Pt 2c 0.000 0.000 0.500
Pt 4i 0.701 0.500 0.045
Pt 2a 0.000 0.000 0.000
Tc has 12 neighbours at 2.60–2.85 Å; Pt has 12 neighbours at 2.61–2.90 Å.

The relaxation of TcPt4 on the coarser k-mesh, printed by the script:
step   energy/eV  volume/Å³  force/(eV/Å)  pressure/GPa  cycles
   1  -923.69098    296.938        0.3474         0.573      17
   2  -923.74476    298.027        0.0319        -0.041      17
   3  -923.74533    297.995        0.0044         0.015      20

VASP's OSZICAR for TcPt4, on the final 9×5×3 k-mesh:
       N       E                     dE             d eps       ncg     rms          rms(c)
DAV:   1    -0.954910072665E+03   -0.95491E+03   -0.39044E+01 41056   0.396E+01    0.448E+01
DAV:   2    -0.105221092470E+04   -0.97301E+02   -0.28936E+02 43472   0.969E+01    0.822E+01
DAV:   3    -0.930217639225E+03    0.12199E+03   -0.14755E+02 42656   0.519E+01    0.344E+01
DAV:   4    -0.924219518431E+03    0.59981E+01   -0.27865E+01 38624   0.196E+01    0.169E+01
DAV:   5    -0.924015055286E+03    0.20446E+00   -0.50885E+00 36240   0.741E+00    0.127E+01
DAV:   6    -0.924430156436E+03   -0.41510E+00   -0.15838E+00 40080   0.711E+00    0.117E+01
DAV:   7    -0.923955812315E+03    0.47434E+00   -0.50504E-01 39432   0.438E+00    0.791E+00
DAV:   8    -0.923968045169E+03   -0.12233E-01   -0.36307E-01 33304   0.280E+00    0.615E+00
DAV:   9    -0.923856032335E+03    0.11201E+00   -0.21798E-01 39736   0.286E+00    0.334E+00
DAV:  10    -0.923863686581E+03   -0.76542E-02   -0.75517E-02 39552   0.128E+00    0.250E+00
DAV:  11    -0.923854967940E+03    0.87186E-02   -0.13751E-02 37528   0.584E-01    0.205E+00
DAV:  12    -0.923852332208E+03    0.26357E-02   -0.59558E-03 32392   0.340E-01    0.163E+00
DAV:  13    -0.923846607688E+03    0.57245E-02   -0.79545E-03 41184   0.456E-01    0.946E-01
DAV:  14    -0.923845504092E+03    0.11036E-02   -0.48211E-03 35120   0.297E-01    0.457E-01
DAV:  15    -0.923845466715E+03    0.37377E-04   -0.13309E-03 37424   0.170E-01    0.387E-01
DAV:  16    -0.923845455152E+03    0.11563E-04   -0.25065E-04 37008   0.667E-02    0.373E-01
DAV:  17    -0.923845372195E+03    0.82957E-04   -0.21404E-04 39288   0.703E-02    0.234E-01
DAV:  18    -0.923845282679E+03    0.89515E-04   -0.52275E-04 37832   0.111E-01    0.275E-01
DAV:  19    -0.923845268041E+03    0.14639E-04   -0.12295E-04 34576   0.583E-02    0.213E-01
DAV:  20    -0.923845263972E+03    0.40684E-05   -0.14354E-05 16440   0.171E-02
   1 F= -.92384526E+03 E0= -.92380012E+03  d E =-.902792E-01

Tc6Pt7, as DFT relaxed it:
R-3; a 9.906, b 9.906, c 6.733, α 90.0, β 90.0, γ 120.0
Tc 18f 0.119 0.165 0.343
Pt 3a 0.000 0.000 0.000
Pt 18f 0.646 0.900 0.664
Tc has 12 neighbours at 2.53–2.97 Å; Pt has 12 neighbours at 2.71–2.88 Å.

The relaxation of Tc6Pt7 on the coarser k-mesh, printed by the script:
step   energy/eV  volume/Å³  force/(eV/Å)  pressure/GPa  cycles
   1  -516.31677    190.288        0.7096        -0.897      19
   2  -516.39283    190.605        0.0188         0.185       5
   3  -516.39321    190.734        0.0026             0      17

VASP's OSZICAR for Tc6Pt7, on the final 6×6×6 k-mesh:
       N       E                     dE             d eps       ncg     rms          rms(c)
DAV:   1    -0.517095304155E+03   -0.51710E+03   -0.49623E+00 14744   0.121E+01    0.218E+01
DAV:   2    -0.517715477897E+03   -0.62017E+00   -0.91128E+00 16112   0.159E+01    0.105E+01
DAV:   3    -0.516488066663E+03    0.12274E+01   -0.59804E+00 16024   0.132E+01    0.567E+00
DAV:   4    -0.516402578887E+03    0.85488E-01   -0.45971E-01 14360   0.375E+00    0.102E+00
DAV:   5    -0.516418990672E+03   -0.16412E-01   -0.82144E-02 14904   0.123E+00    0.607E-01
DAV:   6    -0.516417911769E+03    0.10789E-02   -0.74842E-03 12754   0.569E-01    0.582E-01
DAV:   7    -0.516417658678E+03    0.25309E-03   -0.16336E-03 15432   0.198E-01    0.403E-01
DAV:   8    -0.516417686278E+03   -0.27600E-04   -0.43468E-04 15820   0.955E-02    0.163E-01
DAV:   9    -0.516417711311E+03   -0.25034E-04   -0.84493E-05 11264   0.537E-02    0.819E-02
DAV:  10    -0.516417696182E+03    0.15129E-04   -0.13422E-05  8064   0.270E-02    0.240E-02
DAV:  11    -0.516417694035E+03    0.21472E-05   -0.38489E-06  5846   0.180E-02
   1 F= -.51641769E+03 E0= -.51640012E+03  d E =-.351524E-01

Tc3Pt10, as DFT relaxed it:
C2/m; a 19.596, b 3.865, c 12.399, α 90.0, β 124.6, γ 90.0
Tc 4i 0.841 0.000 0.214
Tc 4i 0.805 0.500 0.315
Tc 4i 0.701 0.000 0.180
Pt 4i 0.771 0.000 0.438
Pt 4i 0.423 0.500 0.978
Pt 4i 0.117 0.500 0.411
Pt 4i 0.659 0.500 0.289
Pt 4i 0.042 0.500 0.140
Pt 4i 0.883 0.500 0.093
Pt 4i 0.000 0.000 0.251
Pt 4i 0.271 0.500 0.941
Pt 4i 0.921 0.000 0.474
Pt 4i 0.044 0.500 0.642
Tc has 12 neighbours at 2.52–2.88 Å; Pt has 12 neighbours at 2.63–2.92 Å.

The relaxation of Tc3Pt10 on the coarser k-mesh, printed by the script:
step    energy/eV  volume/Å³  force/(eV/Å)  pressure/GPa  cycles
   1  -1181.22279      385.4        0.5585         0.215      22
   2  -1181.28717    386.483        0.1055         0.092      18
   3  -1181.28899    386.526        0.0139        -0.007      21

VASP's OSZICAR for Tc3Pt10, on the final 9×4×4 k-mesh:
       N       E                     dE             d eps       ncg     rms          rms(c)
DAV:   1    -0.121712952592E+04   -0.12171E+04   -0.42335E+01 56264   0.396E+01    0.611E+01
DAV:   2    -0.132002804029E+04   -0.10290E+03   -0.33567E+02 60120   0.941E+01    0.120E+02
DAV:   3    -0.120163564585E+04    0.11839E+03   -0.14646E+02 57352   0.478E+01    0.471E+01
DAV:   4    -0.118674154975E+04    0.14894E+02   -0.44566E+01 56584   0.233E+01    0.297E+01
DAV:   5    -0.118146434910E+04    0.52772E+01   -0.16975E+01 56768   0.167E+01    0.130E+01
DAV:   6    -0.118137665853E+04    0.87691E-01   -0.55975E+00 51584   0.948E+00    0.866E+00
DAV:   7    -0.118153851672E+04   -0.16186E+00   -0.11535E+00 52632   0.575E+00    0.800E+00
DAV:   8    -0.118144522945E+04    0.93287E-01   -0.30324E-01 54208   0.335E+00    0.624E+00
DAV:   9    -0.118142102829E+04    0.24201E-01   -0.22970E-01 58552   0.308E+00    0.498E+00
DAV:  10    -0.118136365061E+04    0.57378E-01   -0.20195E-01 56384   0.246E+00    0.277E+00
DAV:  11    -0.118133668835E+04    0.26962E-01   -0.75386E-02 56104   0.154E+00    0.253E+00
DAV:  12    -0.118133645529E+04    0.23305E-03   -0.19794E-02 47960   0.625E-01    0.213E+00
DAV:  13    -0.118133516530E+04    0.12900E-02   -0.33681E-03 50800   0.241E-01    0.181E+00
DAV:  14    -0.118133470158E+04    0.46372E-03   -0.10288E-03 55432   0.165E-01    0.149E+00
DAV:  15    -0.118133148760E+04    0.32140E-02   -0.63735E-03 59048   0.453E-01    0.749E-01
DAV:  16    -0.118133026002E+04    0.12276E-02   -0.65831E-03 56368   0.344E-01    0.236E-01
DAV:  17    -0.118133036239E+04   -0.10238E-03   -0.91795E-04 44472   0.126E-01    0.280E-01
DAV:  18    -0.118133033027E+04    0.32120E-04   -0.15348E-04 50816   0.524E-02    0.260E-01
DAV:  19    -0.118133031294E+04    0.17335E-04   -0.12403E-04 41744   0.447E-02    0.930E-02
DAV:  20    -0.118133029513E+04    0.17807E-04   -0.83332E-05 40472   0.484E-02    0.386E-02
DAV:  21    -0.118133029702E+04   -0.18914E-05   -0.36434E-05 31080   0.192E-02
   1 F= -.11813303E+04 E0= -.11812809E+04  d E =-.987423E-01

Tc3Pt8, as DFT relaxed it:
I4/mmm; a 2.729, b 2.729, c 43.632, α 90.0, β 90.0, γ 90.0
Tc 4e 0.500 0.500 0.682
Tc 2a 0.000 0.000 0.000
Pt 4e 0.000 0.000 0.639
Pt 4e 0.000 0.000 0.725
Pt 4e 0.000 0.000 0.909
Pt 4e 0.500 0.500 0.957
Tc has 12 neighbours at 2.69–2.73 Å; Pt has 12 neighbours at 2.69–2.90 Å.

The relaxation of Tc3Pt8 on the coarser k-mesh, printed by the script:
step   energy/eV  volume/Å³  force/(eV/Å)  pressure/GPa  cycles
   1  -488.64089    162.164        0.2507        -0.523      95
   2  -488.65375    162.018        0.0427         0.037      23
   3  -488.65404    162.038         0.005         0.007      20
   4  -488.41296    162.038        0.2687         0.461      63
   5  -488.42335    162.387        0.0135          0.14      22
   6  -488.42357    162.478        0.0061         0.025      23

VASP's OSZICAR for Tc3Pt8, on the final 12×12×2 k-mesh:
DAV:  24    -0.488550757492E+03    0.33832E-01   -0.12296E-02 22136   0.514E-01    0.864E+00
DAV:  25    -0.488540655833E+03    0.10102E-01   -0.38610E-03 24592   0.289E-01    0.844E+00
DAV:  26    -0.488501460865E+03    0.39195E-01   -0.14215E-02 25200   0.572E-01    0.828E+00
DAV:  27    -0.488498463618E+03    0.29972E-02   -0.34009E-03 20745   0.202E-01    0.819E+00
DAV:  28    -0.488497051359E+03    0.14123E-02   -0.46160E-04 23264   0.108E-01    0.806E+00
DAV:  29    -0.488496008199E+03    0.10432E-02   -0.14811E-04 23025   0.572E-02    0.816E+00
DAV:  30    -0.488491500839E+03    0.45074E-02   -0.59066E-04 25528   0.962E-02    0.782E+00
DAV:  31    -0.488455580628E+03    0.35920E-01   -0.34505E-02 21864   0.790E-01    0.621E+00
DAV:  32    -0.488456625966E+03   -0.10453E-02   -0.46400E-03 22294   0.251E-01    0.603E+00
DAV:  33    -0.488456964258E+03   -0.33829E-03   -0.26067E-04 21728   0.639E-02    0.599E+00
DAV:  34    -0.488456594119E+03    0.37014E-03   -0.77053E-05 22521   0.362E-02    0.611E+00
DAV:  35    -0.488455003581E+03    0.15905E-02   -0.84355E-04 21720   0.124E-01    0.555E+00
DAV:  36    -0.488453411144E+03    0.15924E-02   -0.73340E-04 20737   0.121E-01    0.483E+00
DAV:  37    -0.488450472403E+03    0.29387E-02   -0.28701E-03 21320   0.218E-01    0.447E+00
DAV:  38    -0.488450584345E+03   -0.11194E-03   -0.73396E-04 21625   0.107E-01    0.421E+00
DAV:  39    -0.488448487432E+03    0.20969E-02   -0.81397E-04 23232   0.141E-01    0.388E+00
DAV:  40    -0.488446580138E+03    0.19073E-02   -0.17865E-03 23289   0.191E-01    0.345E+00
DAV:  41    -0.488446260217E+03    0.31992E-03   -0.10732E-03 24808   0.132E-01    0.327E+00
DAV:  42    -0.488446343208E+03   -0.82991E-04   -0.27637E-04 20354   0.591E-02    0.319E+00
DAV:  43    -0.488446296312E+03    0.46896E-04   -0.59251E-05 18584   0.380E-02    0.312E+00
DAV:  44    -0.488446594051E+03   -0.29774E-03   -0.81325E-04 24400   0.121E-01    0.281E+00
DAV:  45    -0.488446174019E+03    0.42003E-03   -0.27887E-04 24427   0.795E-02    0.270E+00
DAV:  46    -0.488445846243E+03    0.32778E-03   -0.91902E-05 24264   0.485E-02    0.256E+00
DAV:  47    -0.488476081860E+03   -0.30236E-01   -0.65280E-02 24592   0.129E+00    0.334E+00
DAV:  48    -0.488471839878E+03    0.42420E-02   -0.78784E-03 20413   0.371E-01    0.333E+00
DAV:  49    -0.488465033460E+03    0.68064E-02   -0.11930E-03 23448   0.180E-01    0.317E+00
DAV:  50    -0.488460506101E+03    0.45274E-02   -0.36319E-03 22104   0.318E-01    0.305E+00
DAV:  51    -0.488459960439E+03    0.54566E-03   -0.18404E-03 19890   0.168E-01    0.310E+00
DAV:  52    -0.488455137277E+03    0.48232E-02   -0.90833E-02 24992   0.150E+00    0.257E+00
DAV:  53    -0.488448129202E+03    0.70081E-02   -0.15768E-02 20841   0.606E-01    0.231E+00
DAV:  54    -0.488447288791E+03    0.84041E-03   -0.37368E-03 21832   0.283E-01    0.253E+00
DAV:  55    -0.488447023860E+03    0.26493E-03   -0.57927E-04 24273   0.114E-01    0.284E+00
DAV:  56    -0.488446488511E+03    0.53535E-03   -0.31947E-03 22928   0.306E-01    0.358E+00
DAV:  57    -0.488447836290E+03   -0.13478E-02   -0.42846E-03 23697   0.281E-01    0.452E+00
DAV:  58    -0.488447715111E+03    0.12118E-03   -0.39439E-04 19181   0.106E-01    0.459E+00
DAV:  59    -0.488448304330E+03   -0.58922E-03   -0.58568E-04 20832   0.112E-01    0.457E+00
DAV:  60    -0.488448291482E+03    0.12848E-04   -0.41396E-05 18869   0.363E-02    0.462E+00
DAV:  61    -0.488447922439E+03    0.36904E-03   -0.22964E-04 22104   0.811E-02    0.464E+00
DAV:  62    -0.488449968152E+03   -0.20457E-02   -0.13146E-03 23136   0.219E-01    0.566E+00
DAV:  63    -0.488450457142E+03   -0.48899E-03   -0.47890E-04 20067   0.870E-02    0.614E+00
DAV:  64    -0.488450370579E+03    0.86564E-04   -0.31098E-05 19010   0.303E-02    0.612E+00
DAV:  65    -0.488449771157E+03    0.59942E-03   -0.75249E-04 20683   0.130E-01    0.558E+00
DAV:  66    -0.488449820064E+03   -0.48907E-04   -0.11353E-03 22232   0.152E-01    0.541E+00
DAV:  67    -0.488452463276E+03   -0.26432E-02   -0.14116E-03 18824   0.181E-01    0.628E+00
DAV:  68    -0.488452332419E+03    0.13086E-03   -0.10042E-04 22901   0.599E-02    0.638E+00
DAV:  69    -0.488451966425E+03    0.36599E-03   -0.38279E-05 20064   0.342E-02    0.616E+00
DAV:  70    -0.488452002873E+03   -0.36449E-04   -0.10730E-05 13728   0.194E-02    0.626E+00
DAV:  71    -0.488451192156E+03    0.81072E-03   -0.43849E-04 22137   0.103E-01    0.677E+00
DAV:  72    -0.488449643734E+03    0.15484E-02   -0.60583E-04 18970   0.105E-01    0.610E+00
DAV:  73    -0.488448370212E+03    0.12735E-02   -0.64814E-04 19498   0.107E-01    0.532E+00
DAV:  74    -0.488447391375E+03    0.97884E-03   -0.50829E-04 20224   0.979E-02    0.434E+00
DAV:  75    -0.488446500352E+03    0.89102E-03   -0.42718E-04 21178   0.831E-02    0.362E+00
DAV:  76    -0.488445489462E+03    0.10109E-02   -0.72898E-04 19632   0.108E-01    0.295E+00
DAV:  77    -0.488444463793E+03    0.10257E-02   -0.76126E-03 18297   0.323E-01    0.155E+00
DAV:  78    -0.488444509023E+03   -0.45230E-04   -0.43952E-04 25281   0.136E-01    0.960E-01
DAV:  79    -0.488444492362E+03    0.16661E-04   -0.81089E-05 17899   0.374E-02    0.563E-01
DAV:  80    -0.488444497081E+03   -0.47185E-05   -0.95109E-06 13753   0.214E-02    0.302E-01
DAV:  81    -0.488444506343E+03   -0.92622E-05   -0.14981E-05 14319   0.187E-02    0.477E-02
DAV:  82    -0.488444507347E+03   -0.10037E-05   -0.29362E-06  9823   0.132E-02
   1 F= -.48844451E+03 E0= -.48842358E+03  d E =-.418448E-01

Tc2Pt7, as DFT relaxed it:
C2/m; a 11.721, b 3.860, c 6.230, α 90.0, β 108.2, γ 90.0
Tc 4i 0.677 0.000 0.497
Pt 2c 0.000 0.000 0.500
Pt 4i 0.886 0.000 0.826
Pt 4i 0.719 0.500 0.822
Pt 4i 0.553 0.000 0.822
Tc has 12 neighbours at 2.57–2.84 Å; Pt has 12 neighbours at 2.63–2.89 Å.

The relaxation of Tc2Pt7 on the coarser k-mesh, printed by the script:
step   energy/eV  volume/Å³  force/(eV/Å)  pressure/GPa  cycles
   1  -410.79949    135.712        0.2267        -3.944      12
   2  -410.82919    133.686        0.0195         0.417      17
   3  -410.82955    133.873        0.0027         0.035      16

VASP's OSZICAR for Tc2Pt7, on the final 9×6×6 k-mesh:
       N       E                     dE             d eps       ncg     rms          rms(c)
DAV:   1    -0.411269153172E+03   -0.41127E+03   -0.32012E+00 36664   0.103E+01    0.165E+01
DAV:   2    -0.412428452389E+03   -0.11593E+01   -0.74218E+00 41136   0.149E+01    0.117E+01
DAV:   3    -0.410905701144E+03    0.15228E+01   -0.67028E+00 41680   0.154E+01    0.657E+00
DAV:   4    -0.410861663492E+03    0.44038E-01   -0.70229E-01 37668   0.495E+00    0.169E+00
DAV:   5    -0.410858377574E+03    0.32859E-02   -0.96665E-02 36024   0.217E+00    0.668E-01
DAV:   6    -0.410860296881E+03   -0.19193E-02   -0.18643E-02 36440   0.813E-01    0.437E-01
DAV:   7    -0.410859920977E+03    0.37590E-03   -0.25519E-03 32108   0.396E-01    0.340E-01
DAV:   8    -0.410859878029E+03    0.42948E-04   -0.45526E-04 34500   0.162E-01    0.212E-01
DAV:   9    -0.410859906506E+03   -0.28477E-04   -0.13263E-04 36768   0.717E-02    0.716E-02
DAV:  10    -0.410859904098E+03    0.24085E-05   -0.45515E-05 31040   0.598E-02    0.392E-02
DAV:  11    -0.410859897649E+03    0.64489E-05   -0.14288E-05 25040   0.273E-02    0.244E-02
DAV:  12    -0.410859895993E+03    0.16552E-05   -0.24976E-06 15384   0.139E-02
   1 F= -.41085990E+03 E0= -.41084056E+03  d E =-.386729E-01

Pt, as DFT relaxed it:
Fm-3m; a 3.929, b 3.929, c 3.929, α 90.0, β 90.0, γ 90.0
Pt 4a 0.000 0.000 0.000
Pt has 12 neighbours at 2.78 Å.

The relaxation of Pt on the coarser k-mesh, printed by the script:
step  energy/eV  volume/Å³  force/(eV/Å)  pressure/GPa  cycles
   1  -51.03952     15.411             0        -4.465       8
   2  -51.04329     15.131             0         0.501      10
   3  -51.04344     15.159             0        -0.025      10

VASP's OSZICAR for Pt, on the final 15×15×15 k-mesh:
       N       E                     dE             d eps       ncg     rms          rms(c)
DAV:   1    -0.510655162451E+02   -0.51066E+02   -0.23013E-01  6184   0.555E+00    0.506E+00
DAV:   2    -0.510632896704E+02    0.22266E-02   -0.76951E-03  7128   0.913E-01    0.192E+00
DAV:   3    -0.510632994609E+02   -0.97905E-05   -0.13034E-03  6496   0.329E-01    0.586E-01
DAV:   4    -0.510633361563E+02   -0.36695E-04   -0.10177E-04  6632   0.105E-01    0.638E-02
DAV:   5    -0.510633390270E+02   -0.28707E-05   -0.31972E-06  6792   0.185E-02    0.358E-02
DAV:   6    -0.510633423565E+02   -0.33295E-05   -0.12285E-06  6920   0.887E-03    0.318E-03
DAV:   7    -0.510633422298E+02    0.12670E-06   -0.33605E-08  3424   0.207E-03
   1 F= -.51063342E+02 E0= -.51059787E+02  d E =-.711080E-02

Tc3Pt, as DFT relaxed it:
P63/mmc; a 5.500, b 5.500, c 4.356, α 90.0, β 90.0, γ 120.0
Tc 6h 0.158 0.316 0.250
Pt 2d 0.333 0.667 0.750
Tc has 12 neighbours at 2.61–2.89 Å; Pt has 12 neighbours at 2.74–2.75 Å.

The relaxation of Tc3Pt on the coarser k-mesh, printed by the script:
step   energy/eV  volume/Å³  force/(eV/Å)  pressure/GPa  cycles
   1  -260.27409    116.165         0.399        -6.555      10
   2  -260.33375    113.491        0.1008         1.893      14
   3  -260.34013    114.106        0.0133        -0.038      18
   4  -260.33997    114.112        0.0029        -0.052      15

VASP's OSZICAR for Tc3Pt, on the final 8×7×7 k-mesh:
       N       E                     dE             d eps       ncg     rms          rms(c)
DAV:   1    -0.260372260495E+03   -0.26037E+03   -0.12506E+00  6888   0.797E+00    0.118E+01
DAV:   2    -0.260374184408E+03   -0.19239E-02   -0.96815E-02  9528   0.267E+00    0.343E+00
DAV:   3    -0.260375010720E+03   -0.82631E-03   -0.99000E-03  8056   0.660E-01    0.113E+00
DAV:   4    -0.260374559978E+03    0.45074E-03   -0.28181E-03  9664   0.557E-01    0.573E-01
DAV:   5    -0.260374602009E+03   -0.42031E-04   -0.46081E-04  8328   0.140E-01    0.124E-01
DAV:   6    -0.260374600786E+03    0.12230E-05   -0.12546E-04  9808   0.666E-02    0.151E-01
DAV:   7    -0.260374605043E+03   -0.42573E-05   -0.74951E-06  5792   0.217E-02    0.103E-01
DAV:   8    -0.260374613723E+03   -0.86796E-05   -0.25861E-06  3784   0.129E-02    0.643E-03
DAV:   9    -0.260374614635E+03   -0.91178E-06   -0.88450E-07  3656   0.923E-03
   1 F= -.26037461E+03 E0= -.26036596E+03  d E =-.173093E-01

The lowest states of the two searches for Tc6Pt13, in the potential:
group  atoms  Å³/atom  meV/atom
Cm        19    14.74       0.0
Cm        19    14.74       0.0
Cm        38    14.74       0.0
Cm        19    14.74       0.7
C2/m      19    14.74       1.3
Cm        38    14.74       2.7
Cm        38    14.73       2.8
Pm        38    14.74       3.2
Cm        19    14.74       3.3
Cm        19    14.74       3.3
Cm        19    14.73       4.3
Pm        38    14.73       4.4

The lowest of them:
Cm; a 23.722, b 3.876, c 6.171, α 90.0, β 99.1, γ 90.0
Tc 2a 0.024 0.000 0.807
Tc 2a 0.096 0.500 0.761
Tc 2a 0.311 0.500 0.272
Tc 2a 0.288 0.000 0.983
Tc 2a 0.497 0.000 0.518
Tc 2a 0.361 0.500 0.935
Pt 2a 0.181 0.000 0.719
Pt 2a 0.389 0.000 0.238
Pt 2a 0.338 0.000 0.615
Pt 2a 0.469 0.500 0.179
Pt 2a 0.153 0.500 0.406
Pt 2a 0.443 0.000 0.865
Pt 2a 0.417 0.500 0.556
Pt 2a 0.074 0.000 0.456
Pt 2a 0.047 0.500 0.129
Pt 2a 0.261 0.500 0.660
Pt 2a 0.234 0.000 0.339
Pt 2a 0.206 0.500 0.031
Pt 2a 0.125 0.000 0.077
Tc has 12 neighbours at 2.55–2.87 Å; Pt has 12 neighbours at 2.62–2.87 Å.

The lowest states of the two searches for Tc6Pt11, in the potential:
group  atoms  Å³/atom  meV/atom
P-1       34    14.71       0.0
C2/m      17    14.69       2.1
C2/m      17    14.72       2.3
Cm        34    14.70       2.4
Cm        17    14.69       2.6
P1        34    14.72       3.1
Cm        17    14.70       4.9
Cm        17    14.70       4.9
Cm        34    14.71       5.7
C2/m      17    14.70       6.0
P1        34    14.71       6.6
C2/m      17    14.70       7.1

The lowest of them:
P-1; a 7.297, b 7.747, c 9.880, α 90.0, β 69.0, γ 74.6
Tc 2i 0.055 0.987 0.671
Tc 2i 0.884 0.770 0.142
Tc 2i 0.114 0.712 0.857
Tc 2i 0.001 0.760 0.500
Tc 2i 0.837 0.540 0.970
Tc 2i 0.059 0.485 0.688
Pt 2i 0.834 0.042 0.965
Pt 2i 0.290 0.928 0.387
Pt 2i 0.660 0.834 0.436
Pt 2i 0.468 0.633 0.912
Pt 2i 0.225 0.691 0.211
Pt 2i 0.401 0.899 0.738
Pt 2i 0.534 0.866 0.087
Pt 2i 0.342 0.663 0.564
Pt 2i 0.775 0.804 0.789
Pt 2i 0.276 0.431 0.391
Pt 2i 0.404 0.400 0.739
Tc has 12 neighbours at 2.58–2.88 Å; Pt has 12 neighbours at 2.65–2.89 Å.

The lowest states of the two searches for Tc6Pt7, in the potential:
group  atoms  Å³/atom  meV/atom
R-3       13    14.64       0.0
R-3       13    14.64       0.0
P1        26    14.62      18.8
P1        26    14.62      19.0
P1        26    14.62      20.6
P1        26    14.63      21.6
P1        26    14.62      22.2
Pm        26    14.59      22.5
P1        26    14.63      23.1
P1        26    14.63      24.2
C2/m      13    14.60      25.4
P1        26    14.63      26.8

The lowest of them:
R-3; a 9.896, b 9.896, c 6.731, α 90.0, β 90.0, γ 120.0
Tc 18f 0.121 0.169 0.341
Pt 3a 0.000 0.000 0.000
Pt 18f 0.646 0.900 0.665
Tc has 12 neighbours at 2.58–2.92 Å; Pt has 12 neighbours at 2.71–2.85 Å.

The lowest states of the two searches for Tc3Pt8, in the potential:
group   atoms  Å³/atom  meV/atom
I4/mmm     11    14.74       0.0
P21/m      22    14.78       1.2
P1         22    14.77       4.7
Pm         22    14.78       5.0
Pm         22    14.79       6.7
Cm         22    14.78       7.4
I4/mmm     11    14.75       7.7
Cm         22    14.79       8.0
Cm         11    14.79       8.2
Cm         22    14.78       8.6
P1         22    14.79      10.2
P1         22    14.78      10.3

The lowest of them:
I4/mmm; a 2.734, b 2.734, c 43.392, α 90.0, β 90.0, γ 90.0
Tc 4e 0.500 0.500 0.682
Tc 2a 0.000 0.000 0.000
Pt 4e 0.000 0.000 0.638
Pt 4e 0.000 0.000 0.726
Pt 4e 0.000 0.000 0.909
Pt 4e 0.500 0.500 0.956
Tc has 12 neighbours at 2.70–2.73 Å; Pt has 12 neighbours at 2.70–2.87 Å.

The lowest states of the two searches for Tc3Pt10, in the potential:
group  atoms  Å³/atom  meV/atom
C2/m      26    14.82       0.0
Cm        13    14.82       1.3
Cm        13    14.82       1.3
Cm        13    14.83       1.7
Cm        13    14.83       1.7
P1        26    14.83       1.7
C2/m      26    14.83       2.3
Cm        26    14.83       3.2
Pm        26    14.83       3.3
Cm        26    14.83       4.3
Pm        26    14.82       5.8
P1        26    14.81       6.0

The lowest of them:
C2/m; a 19.555, b 3.875, c 12.370, α 90.0, β 124.7, γ 90.0
Tc 4i 0.842 0.000 0.214
Tc 4i 0.805 0.500 0.317
Tc 4i 0.699 0.000 0.179
Pt 4i 0.770 0.000 0.439
Pt 4i 0.423 0.500 0.979
Pt 4i 0.117 0.500 0.410
Pt 4i 0.658 0.500 0.288
Pt 4i 0.041 0.500 0.139
Pt 4i 0.883 0.500 0.093
Pt 4i 0.999 0.000 0.251
Pt 4i 0.270 0.500 0.941
Pt 4i 0.922 0.000 0.475
Pt 4i 0.043 0.500 0.640
Tc has 12 neighbours at 2.57–2.85 Å; Pt has 12 neighbours at 2.65–2.87 Å.

The lowest states of the two searches for Tc2Pt7, in the potential:
group   atoms  Å³/atom  meV/atom
C2/m        9    14.83       0.0
R-3m       27    14.85       2.5
Fmmm        9    14.84       6.1
Fmmm        9    14.84       6.1
Cm         27    14.83       6.6
P1         18    14.84       7.0
I4/mmm      9    14.80       7.3
Cm         27    14.84       7.7
Cmme       18    14.83       8.3
P-1        18    14.83       9.1
Cm         27    14.85       9.4
Cm         18    14.84       9.9

The lowest of them:
C2/m; a 11.706, b 3.868, c 6.209, α 90.0, β 108.3, γ 90.0
Tc 4i 0.675 0.500 0.998
Pt 4i 0.554 0.500 0.323
Pt 4i 0.780 0.500 0.676
Pt 4i 0.613 0.000 0.673
Pt 2b 0.000 0.500 0.000
Tc has 12 neighbours at 2.60–2.82 Å; Pt has 12 neighbours at 2.65–2.86 Å.

The lowest states of the two searches for TcPt4, in the potential:
group  atoms  Å³/atom  meV/atom
C2/m      20    14.85       0.0
P21/m     10    14.85       0.2
P21/m     10    14.85       0.2
Cmmm      20    14.85       1.1
Cm        15    14.86       4.3
C2/m      20    14.85       4.4
Pm        20    14.85       4.5
C2/m      30    14.86       4.8
Pm        20    14.86       5.1
P1        20    14.85       6.8
Cm        20    14.86       8.7
Cm        30    14.84       9.2

The lowest of them:
C2/m; a 14.113, b 3.876, c 11.085, α 90.0, β 101.6, γ 90.0
Tc 4i 0.895 0.500 0.342
Tc 4i 0.804 0.000 0.206
Pt 4i 0.900 0.500 0.106
Pt 4i 0.703 0.500 0.299
Pt 4i 0.598 0.000 0.404
Pt 4i 0.697 0.500 0.553
Pt 4i 0.604 0.000 0.149
Pt 4i 0.999 0.000 0.253
Pt 2c 0.000 0.000 0.500
Pt 4i 0.701 0.500 0.047
Pt 2a 0.000 0.000 0.000
Tc has 12 neighbours at 2.62–2.82 Å; Pt has 12 neighbours at 2.63–2.85 Å.
